# A search for the first reaction for F1-1: CrGaS3O12

Its self-consistent runs, the preliminary ones and those for corrections included. Energies and band edges depend on the cutoff and k-points, and different programs and functionals share no zero
| Program | Functional | Cutoff (eV) | Cell | Å³/atom | k-points | Energy (eV) | Pressure (GPa) | Largest force (eV/Å) |
| --- | --- | --- | --- | --- | --- | --- | --- | --- |
| VASP | r2scan+rvv10 (spin) | 500 | S2O4 | 20.294 | 12 | −45.03893 |  | 0.1771 |
| VASP | r2scan+rvv10 | 600 | S2O4 | 16.910 | 12 | −45.15052 | −0.044 | 0.0152 |
| VASP | r2scan+rvv10 | 600 | S2O4 | 16.911 | 12 | −45.15011 | 0.001 | 0.0002 |
| VASP | r2scan+rvv10 | 600 | S2O4 | 16.911 | 42 | −45.15017 | −0.020 | 0.0004 |
| VASP | r2scan+rvv10 (spin) | 500 | Cr4S4O20 | 11.253 | 8 | −260.35743 |  | 0.3457 |
| VASP | r2scan+rvv10 (spin) | 600 | Cr4S4O20 | 10.891 | 8 | −260.70029 | 0.052 | 0.0203 |
| VASP | r2scan+rvv10 (spin) | 600 | Cr4S4O20 | 10.891 | 35 | −260.57648 | 0.121 | 0.0376 |
| VASP | r2scan+rvv10 | 500 | Cr4S4O20 | 10.891 | 16 | −255.51256 |  | 0.3279 |
| VASP | r2scan+rvv10 (spin) | 500 | Cr4S4O20 | 10.891 | 16 | −260.32650 |  | 0.1121 |
| VASP | r2scan+rvv10 (spin) | 500 | Cr4S4O20 | 10.891 | 16 | −259.05680 |  | 0.3895 |
| VASP | r2scan+rvv10 (spin) | 500 | Cr4S4O20 | 10.891 | 16 | −260.33361 |  | 0.1230 |
| VASP | r2scan+rvv10 (spin) | 500 | Cr4S4O20 | 10.891 | 16 | −259.04476 |  | 0.3866 |
| VASP | r2scan+rvv10 (spin) | 500 | Cr4S4O20 | 12.428 | 12 | −257.30930 |  | 2.2167 |
| VASP | r2scan+rvv10 (spin) | 500 | Cr4S4O20 | 12.428 | 12 | −255.87574 |  | 2.1833 |
| VASP | r2scan+rvv10 (spin) | 500 | Cr4S4O20 | 12.428 | 12 | −257.30831 |  | 2.2150 |
| VASP | r2scan+rvv10 (spin) | 600 | Cr4S4O20 | 10.891 | 20 | −260.56756 | 0.115 | 0.0754 |
| VASP | r2scan+rvv10 (spin) | 500 | Cr2O6 | 15.388 | 14 | −80.70137 |  | 0.6611 |
| VASP | r2scan+rvv10 | 600 | Cr2O6 | 13.747 | 12 | −80.84546 | 0.019 | 0.0113 |
| VASP | r2scan+rvv10 | 600 | Cr2O6 | 13.747 | 12 | −80.84595 | −0.003 | 0.0037 |
| VASP | r2scan+rvv10 | 600 | Cr2O6 | 13.747 | 40 | −80.84602 | −0.048 | 0.0032 |
| VASP | r2scan+rvv10 (spin) | 500 | Cr2O6 | 15.388 | 32 | −80.69974 |  | 0.6606 |
| VASP | r2scan+rvv10 (spin) | 500 | Cr2O6 | 15.388 | 32 | −80.69974 |  | 0.6578 |
| VASP | r2scan+rvv10 | 500 | Cr2O6 | 13.747 | 14 | −80.79503 |  | 0.0299 |
| VASP | r2scan+rvv10 (spin) | 500 | Cr4O12 | 15.388 | 22 | −161.42818 |  | 0.6687 |
| VASP | r2scan+rvv10 (spin) | 500 | S4O12 | 13.378 | 10 | −118.83924 |  | 0.2525 |
| VASP | r2scan+rvv10 | 600 | S4O12 | 12.658 | 8 | −118.95042 | 0.023 | 0.0098 |
| VASP | r2scan+rvv10 | 600 | S4O12 | 12.658 | 33 | −118.95024 | −0.040 | 0.0101 |
| VASP | r2scan+rvv10 (spin) | 500 | S6O36 | 14.439 | 6 | −246.12556 |  | 1.0570 |
| VASP | r2scan+rvv10 (spin) | 600 | S6O36 | 12.264 | 6 | −247.68681 | −0.021 | 0.0322 |
| VASP | r2scan+rvv10 (spin) | 600 | S6O36 | 12.273 | 9 | −247.67412 | −0.007 | 0.0271 |
| VASP | r2scan+rvv10 | 500 | S6O36 | 12.273 | 12 | −225.91381 |  | 3.9185 |
| VASP | r2scan+rvv10 (spin) | 500 | S6O36 | 12.273 | 12 | −247.56444 |  | 0.0484 |
| VASP | r2scan+rvv10 (spin) | 500 | S6O36 | 12.273 | 12 | −246.43354 |  | 1.2629 |
| VASP | r2scan+rvv10 (spin) | 500 | S6O36 | 12.273 | 12 | −247.03546 |  | 0.4219 |
| VASP | r2scan+rvv10 (spin) | 500 | S6O36 | 12.273 | 12 | −247.11454 |  | 0.2810 |
| VASP | r2scan+rvv10 (spin) | 500 | S6O36 | 12.273 | 12 | −247.17748 |  | 0.2658 |
| VASP | r2scan+rvv10 (spin) | 500 | S6O36 | 12.273 | 12 | −246.31566 |  | 1.3200 |
| VASP | r2scan+rvv10 (spin) | 500 | S6O36 | 12.273 | 12 | −246.98633 |  | 0.5048 |
| VASP | r2scan+rvv10 (spin) | 500 | S6O36 | 12.273 | 12 | −246.46044 |  | 1.2559 |
| VASP | r2scan+rvv10 (spin) | 600 | S6O36 | 12.766 | 6 | −254.89796 | 0.021 | 0.0370 |
| VASP | r2scan+rvv10 (spin) | 600 | S6O36 | 12.779 | 6 | −254.91603 | −0.005 | 0.0244 |
| VASP | r2scan+rvv10 (spin) | 600 | S6O36 | 12.779 | 16 | −254.91770 | −0.107 | 0.0246 |
| VASP | r2scan+rvv10 (spin) | 600 | S6O36 | 12.273 | 31 | −247.68304 | −0.091 | 0.0484 |
| VASP | r2scan+rvv10 (spin) | 500 | S6O36 | 14.439 | 9 | −246.13461 |  | 1.0636 |
| VASP | r2scan+rvv10 (spin) | 500 | S6O36 | 14.439 | 9 | −245.30255 |  | 1.2165 |
| VASP | r2scan+rvv10 (spin) | 500 | S6O36 | 14.439 | 9 | −245.80080 |  | 1.1595 |
| VASP | r2scan+rvv10 (spin) | 500 | S6O36 | 14.439 | 9 | −245.76604 |  | 1.0469 |
| VASP | r2scan+rvv10 (spin) | 500 | S6O36 | 12.779 | 12 | −255.11256 |  | 0.7123 |
| VASP | r2scan+rvv10 (spin) | 500 | S6O36 | 12.779 | 12 | −255.14714 |  | 0.4718 |
| VASP | r2scan+rvv10 (spin) | 500 | S6O36 | 12.779 | 12 | −254.92974 |  | 0.4797 |
| VASP | r2scan+rvv10 (spin) | 500 | S6O36 | 12.779 | 12 | −255.08800 |  | 0.4633 |
| VASP | r2scan+rvv10 (spin) | 500 | S6O36 | 12.779 | 12 | −255.11257 |  | 0.7107 |
| VASP | r2scan+rvv10 (spin) | 500 | S6O36 | 12.779 | 12 | −255.04304 |  | 0.6549 |
| VASP | r2scan+rvv10 (spin) | 600 | S6O36 | 13.258 | 8 | −256.10187 | −0.169 | 0.7571 |
| VASP | r2scan+rvv10 (spin) | 600 | S6O36 | 13.280 | 8 | −256.30312 | 0.013 | 0.0238 |
| VASP | r2scan+rvv10 (spin) | 600 | S6O36 | 13.280 | 17 | −256.30246 | −0.080 | 0.0224 |
| VASP | r2scan+rvv10 (spin) | 500 | Cr2O6 | 14.387 | 14 | −80.76745 |  | 0.6051 |
| VASP | r2scan+rvv10 | 600 | Cr2O6 | 13.763 | 12 | −80.84551 | −0.001 | 0.0132 |
| VASP | r2scan+rvv10 | 600 | Cr2O6 | 13.763 | 40 | −80.84563 | −0.029 | 0.0134 |
